# Thermal conductivity of the lattice: SrEuCdSe3O9, polymorph S790

The nominal charges in SrEuCdSe3O9 are Sr +2, Eu +2, Cd +2, Se +4 and O -2.

Thermal conductivity of the lattice of polymorph S790, from three-phonon and isotope scattering in the learned potential (phono3py, relaxation times, with the terms between branches)
| T (K) | Mean over directions (W/(m K)) | Share from coherence between branches |
| --- | --- | --- |
| 100 | 2.00 | 13% |
| 200 | 1.20 | 34% |
| 300 | 1.01 | 47% |
| 600 | 0.824 | 67% |
| 900 | 0.757 | 76% |

At 300 K, in W/(m K)
| Mean | Error bar | Along a | Along b | Along c | Mean with 30 nm grains |
| --- | --- | --- | --- | --- | --- |
| 1.0 | ±0.4 | 0.872 | 1.31 | 0.925 | 0.831 |

Sources of the error bar of S790, added in quadrature
| Source | Arithmetic | Change (W/(m K)) |
| --- | --- | --- |
| Mesh, carried on to an endless one | (1.008 − 0.839)/(∛(72/24) − 1) | 0.382 |
| Range of the constants | 0.828 − 0.839 | −0.011 |

Diffusivity κ/C and effusivity √(κC) of S790, from the mean conductivity and the harmonic heat capacity
| T (K) | κ (W/(m K)) | C (MJ/(m³ K)) | Diffusivity (mm²/s) | Effusivity (W √s/(m² K)) |
| --- | --- | --- | --- | --- |
| 100 | 2.00 | 1.23 | 1.63 | 1570 |
| 300 | 1.01 | 2.23 | 0.453 | 1500 |
| 600 | 0.824 | 2.63 | 0.314 | 1470 |

The modes of S790 at 300 K, with medians weighted by the heat carried as particles
| Median frequency (THz) | Speed (km/s) | Lifetime (ps) | Mean free path (nm) |
| --- | --- | --- | --- |
| 0.9 | 2.44 | 4.5 | 13 |

Anharmonicity of S790
| T (K) | Width ÷ frequency, capped at 100%, mean by heat capacity | Heat capacity in overdamped modes | Anharmonic share of the rms force |
| --- | --- | --- | --- |
| 100 | 1.4% | 0.0% | 19% |
| 300 | 3.9% | 0.0% | 25% |
| 600 | 7.3% | 0.0% | 36% |

Limits and warnings
The bar is the mean's alone, and covers the mesh and the range of the third-order constants, but those constants weren't tested against DFT for S790. It doesn't cover the harmonic supercell's size, four-phonon scattering, the shift of frequencies with temperature or defects, which may matter more.
In S790 a coarser mesh changes the value at 300 K by −17%, so it isn't converged to better than that.
With the force constants interpolated between the supercell's own wave vectors, S790 has imaginary modes down to 0.26i THz, which are left out of any sum that meets them. At q = (−1/12, 1/12, 1/6) in the conventional cell's reciprocal axes, interpolation gives 0.26i THz, and a supercell that holds that wave vector gives 0.46 THz. So that mode is an artefact of the interpolation.
The potential has no spins, so magnetic order, its heat capacity and its coupling to the lattice are left out.
For Cd in S790 44% of the rms force isn't harmonic at 300 K, so that element's motion is rough from there.
No separate long-range electric term is added to the phonons, so the splitting of longitudinal from transverse optical modes is missing at Γ and rough near it.
The values are for a perfect crystal, and assume that the phase survives at each temperature.

Wall time and hardware
The test of anharmonicity, the third-order constants and phono3py's three runs, in the learned potential, for S790 (60 atoms in the cell): 1,905 s on one H100 and 20 CPU cores, both shared with up to five other calculations.


